# Inelastic neutron scattering: Na9CaCu9Hg6Pd2Br36, polymorph S11

The nominal charges in Na9CaCu9Hg6Pd2Br36 are Na +1, Ca +2, Cu +1, Hg +2, Pd +2 and Br -1.

Inelastic neutron scattering of polymorph S11: peaks of a powder's coherent one-phonon spectrum at 20 K, from the learned potential's phonons, averaged over Q from 2 to 10 1/Å
A peak is a bin, 0.43 meV wide, that stands over three combined standard errors above the dip between it and any higher one. The search starts after the first bin that lies wholly above 0.1 THz, and at most the ten highest are listed.
| Energy (meV) | THz | S (fm² per meV and atom) | Standard error of S over ten batches of directions |
| --- | --- | --- | --- |
| 1.9 | 0.47 | 0.9416 | ±0.0126 |
| 2.8 | 0.68 | 1.0798 | ±0.0182 |
| 6.3 | 1.51 | 0.4387 | ±0.0051 |
| 10.1 | 2.45 | 0.1712 | ±0.0014 |
| 13.2 | 3.18 | 0.1055 | ±0.0020 |
| 14.0 | 3.39 | 0.1095 | ±0.0008 |
| 15.3 | 3.70 | 0.0794 | ±0.0010 |
| 17.9 | 4.33 | 0.0899 | ±0.0012 |
| 18.8 | 4.54 | 0.0989 | ±0.0010 |
| 20.0 | 4.85 | 0.0797 | ±0.0006 |

Limits and warnings
The bars cover the sampling alone. Incoherent scattering, absorption, scattering by several phonons and the modes' widths are left out, as is which Q and E an instrument can reach.
For these phonons DFT's structure of S11 was relaxed afresh in the learned potential, which changed it by 1.3% in volume and up to 0.61 Å in an atom's place. The phonons are those of the result, which can differ from the search's structure too.
In S11 98% of the rms force at 300 K isn't harmonic, so its values at that temperature and above are rough.
For Cu in S11 51% of the rms force isn't harmonic at 100 K, so that element's motion is rough from there.
No separate long-range electric term is added to the phonons, so the splitting of longitudinal from transverse optical modes is missing at Γ and rough near it.
Neutrons are strongly absorbed by natural Hg, and that absorption is left out.

Wall time and hardware
The phonons, the pair distributions and the neutron spectra together, in the learned potential, for S11 (63 atoms in the cell): 44 s on one H100 and 20 CPU cores, both shared with up to five other calculations.
